# Phonons of SnF2 in DFT: Mg5Zn8Sn5O4F28

Calculated with VASP (r²SCAN+rVV10) and phonopy.

## The displacements

| Run | Atom | Displacement (Å) | Energy above the undisplaced cell (meV) | Restoring force over displacement (eV/Å²) | Electronic steps |
| --- | --- | --- | --- | --- | --- |
| 1 | F 1 | 0.0136 0.0147 0.0001 | 1.71 | 3.193 | 15 |
| 2 | F 1 | −0.0136 0.0147 −0.0001 | 2.58 | 6.134 | 15 |
| 3 | F 1 | −0.0065 0.0000 0.0189 | 2.00 | 2.907 | 13 |
| 4 | F 13 | 0.0136 0.0147 0.0001 | 2.16 | 4.110 | 11 |
| 5 | F 13 | −0.0136 0.0147 −0.0001 | 2.21 | 4.956 | 15 |
| 6 | F 13 | −0.0065 0.0000 0.0189 | 2.28 | 4.693 | 15 |
| 7 | F 25 | 0.0136 0.0147 0.0001 | 2.02 | 2.433 | 16 |
| 8 | F 25 | −0.0136 0.0147 −0.0001 | 3.33 | 8.838 | 16 |
| 9 | F 25 | −0.0065 0.0000 0.0189 | 2.23 | 3.035 | 15 |
| 10 | F 37 | 0.0136 0.0147 0.0001 | 2.17 | 4.560 | 14 |
| 11 | F 37 | −0.0136 0.0147 −0.0001 | 1.89 | 2.690 | 11 |
| 12 | F 37 | −0.0065 0.0000 0.0189 | 2.74 | 6.979 | 15 |
| 13 | Sn 49 | 0.0136 0.0147 0.0001 | 2.72 | 6.444 | 14 |
| 14 | Sn 49 | −0.0136 0.0147 −0.0001 | 4.76 | 13.951 | 15 |
| 15 | Sn 49 | −0.0065 0.0000 0.0189 | 2.46 | 7.467 | 15 |
| 16 | Sn 61 | 0.0136 0.0147 0.0001 | 3.23 | 11.539 | 16 |
| 17 | Sn 61 | −0.0136 0.0147 −0.0001 | 3.25 | 9.418 | 15 |
| 18 | Sn 61 | −0.0065 0.0000 0.0189 | 2.92 | 8.734 | 16 |
| 19 | F 1 | −0.0136 −0.0147 −0.0001 | 2.34 | 3.066 | 15 |
| 20 | F 1 | 0.0136 −0.0147 0.0001 | 2.73 | 6.350 | 18 |
| 21 | F 1 | 0.0065 0.0000 −0.0189 | 1.95 | 2.979 | 14 |
| 22 | F 13 | −0.0136 −0.0147 −0.0001 | 2.30 | 4.073 | 17 |
| 23 | F 13 | 0.0136 −0.0147 0.0001 | 2.55 | 4.866 | 15 |
| 24 | F 13 | 0.0065 0.0000 −0.0189 | 2.38 | 4.602 | 15 |
| 25 | F 25 | −0.0136 −0.0147 −0.0001 | 1.72 | 2.353 | 15 |
| 26 | F 25 | 0.0136 −0.0147 0.0001 | 3.19 | 9.802 | 15 |
| 27 | F 25 | 0.0065 0.0000 −0.0189 | 1.80 | 3.037 | 14 |
| 28 | F 37 | −0.0136 −0.0147 −0.0001 | 2.43 | 4.535 | 17 |
| 29 | F 37 | 0.0136 −0.0147 0.0001 | 1.94 | 2.693 | 14 |
| 30 | F 37 | 0.0065 0.0000 −0.0189 | 2.89 | 7.154 | 15 |
| 31 | Sn 49 | −0.0136 −0.0147 −0.0001 | 2.71 | 6.718 | 16 |
| 32 | Sn 49 | 0.0136 −0.0147 0.0001 | 3.84 | 14.900 | 16 |
| 33 | Sn 49 | 0.0065 0.0000 −0.0189 | 3.30 | 7.378 | 12 |
| 34 | Sn 61 | −0.0136 −0.0147 −0.0001 | 4.04 | 10.834 | 12 |
| 35 | Sn 61 | 0.0136 −0.0147 0.0001 | 3.17 | 8.707 | 16 |
| 36 | Sn 61 | 0.0065 0.0000 −0.0189 | 3.32 | 8.436 | 13 |

## The run that the report quotes

```
DAV:  10    -0.893917596701E+03    0.29414E-03   -0.47676E-05  1088   0.883E-02    0.153E-02
DAV:  11    -0.893917627749E+03   -0.31048E-04   -0.28751E-05  1160   0.789E-02    0.982E-03
DAV:  12    -0.893917616013E+03    0.11737E-04   -0.24459E-06   608   0.288E-02    0.647E-03
DAV:  13    -0.893917659784E+03   -0.43772E-04   -0.14600E-06   584   0.276E-02    0.387E-03
DAV:  14    -0.893917635967E+03    0.23818E-04   -0.10873E-06   584   0.219E-02    0.215E-03
DAV:  15    -0.893917640448E+03   -0.44818E-05   -0.96264E-07   560   0.135E-02    0.188E-03
DAV:  16    -0.893917641519E+03   -0.10710E-05   -0.82929E-07   560   0.121E-02
   1 F= -.89391764E+03 E0= -.89391764E+03  d E =-.260961E-28
```

```
  FREE ENERGIE OF THE ION-ELECTRON SYSTEM (eV)
  ---------------------------------------------------
  free  energy   TOTEN  =      -893.91764152 eV

  energy  without entropy=     -893.91764152  energy(sigma->0) =     -893.91764152
 POSITION                                       TOTAL-FORCE (eV/Angst)
 -----------------------------------------------------------------------------------
     -4.48097      5.59079     11.88106         0.011525      0.009787      0.004501
     -4.48097      0.86491     11.88106         0.009538      0.010863      0.003263
     -4.48097     10.31667     11.88106         0.003484      0.023122     -0.002606
     -2.20407      5.59079      7.45691        -0.001033     -0.023591     -0.020460
     -2.20407      0.86491      7.45691        -0.011990      0.013245     -0.002126
     -2.20407     10.31667      7.45691        -0.010357      0.017090     -0.004111
      0.02428      8.58684      1.01092        -0.010131     -0.012904     -0.001559
      0.02428      3.86096      1.01092        -0.007870     -0.013264     -0.002546
      0.02428     13.31271      1.01092        -0.008246     -0.012971     -0.003821
     -2.25263      8.58684      5.43507         0.009834     -0.012737     -0.001424
     -2.25263      3.86096      5.43507         0.010899     -0.011187      0.003268
     -2.25263     13.31271      5.43507         0.005957     -0.011840      0.004341
     -0.08687      7.85870      7.03280         0.024739      0.002208     -0.015196
     -0.08687      3.13283      7.03280        -0.006156      0.012147      0.004575
     -6.62989      5.49576      7.00599        -0.002265      0.008742      0.002541
     -0.05515      5.49577     12.33199         0.004322      0.006796     -0.007076
     -6.59817      7.85871     12.30518        -0.001207      0.009349      0.000323
     -6.59817      3.13283     12.30518         0.004557      0.008839     -0.003254
     -4.36982      6.31893      5.85919         0.002953     -0.010391     -0.003811
      2.17320      8.68186      5.88599         0.004382     -0.012208     -0.001016
     -4.36982     11.04480      5.85919         0.000613     -0.002097     -0.006926
     -4.40155      8.68186      0.56000        -0.003129     -0.009124      0.003026
      2.14147     11.04480      0.58680        -0.003137     -0.004194      0.005693
      2.14147      6.31892      0.58680        -0.002410     -0.009194      0.002830
     -4.47087      8.27456      3.97066        -0.000252     -0.008837     -0.011523
     -4.47087      3.54869      3.97066         0.000655     -0.008725     -0.010486
      2.07215      5.91162      3.99747        -0.000893     -0.007885     -0.009561
      2.24252      3.54869      2.47533        -0.000044     -0.009188      0.010172
     -4.30050      5.91162      2.44852         0.000525     -0.008480      0.010294
      2.24252      8.27456      2.47533         0.001014     -0.008978      0.011024
      0.01417      5.90307      8.92132         0.116348     -0.107425      0.003515
     -6.52885      8.26600      8.89451        -0.005492      0.012393      0.008552
      0.01417     10.62894      8.92132         0.002336      0.012227      0.011332
     -6.69921     10.62894     10.41666         0.000494      0.015422     -0.012612
     -6.69921      5.90307     10.41666        -0.003885      0.006520     -0.010256
     -0.15619      8.26600     10.44346         0.026374      0.011039      0.008533
     -2.28399      8.13700      2.32073         0.004371      0.005633      0.003531
     -2.28399      3.41113      2.32073         0.004531      0.004781      0.004672
      4.25903      5.77407      2.34754         0.004537      0.005956      0.003061
      0.05564      8.13700      4.12526        -0.004469      0.003752     -0.004792
      0.05564      3.41113      4.12526        -0.006039      0.008644     -0.000778
     -6.48738      5.77407      4.09845        -0.005079      0.005378     -0.003945
     -2.17271      6.04062     10.57125        -0.003110     -0.037435      0.024493
     -8.71573      8.40356     10.54444        -0.004254     -0.003861     -0.005917
     -2.17271     10.76650     10.57125        -0.006729     -0.001326     -0.002277
     -4.51233      6.04062      8.76673         0.002131     -0.011078      0.001785
      2.03069      8.40356      8.79353         0.004548     -0.009306      0.002053
     -4.51233     10.76650      8.76673        -0.000268      0.004062      0.011258
     -1.52828      7.26074      8.85721        -0.185698      0.203776      0.007483
     -1.54185      2.54956      8.85716         0.020595     -0.028441      0.025979
     -1.54185     12.00131      8.85716         0.021988     -0.027261      0.026174
     -5.14319     12.00131     10.48082         0.010783     -0.048580      0.003443
     -5.14319      7.27544     10.48082        -0.008857     -0.014670     -0.032615
     -5.14319      2.54956     10.48082        -0.027579     -0.012825     -0.025249
     -2.91484      6.90219      4.03482        -0.020104      0.019489     -0.024245
     -2.91484      2.17632      4.03482        -0.020869      0.016495     -0.028885
     -2.91484     11.62807      4.03482        -0.019769      0.014749     -0.025567
      0.68650      2.17631      2.41117         0.020667      0.015932      0.026262
      0.68650     11.62807      2.41117         0.020804      0.015742      0.026742
      0.68650      6.90219      2.41117         0.019635      0.018222      0.025595
     -4.15818      9.41588      7.17190         0.032634     -0.004257      0.021002
     -4.15818      4.69000      7.17190         0.003258      0.016655      0.019395
      2.38484      7.05294      7.19871         0.026167      0.018940      0.006978
     -2.52686      4.69000     12.16607        -0.020869      0.010400     -0.010751
     -9.06988      7.05294     12.13926        -0.012266      0.013771     -0.014514
     -2.52686      9.41588     12.16607        -0.009494      0.005453     -0.023695
     -0.29851      4.76175      5.72008        -0.012339     -0.021096     -0.027987
     -6.84153      7.12469      5.69327        -0.011873     -0.013075     -0.015554
     -0.29851      9.48763      5.72008        -0.022780     -0.011566     -0.010011
     -1.92984      9.48763      0.72591         0.015580     -0.015523      0.016489
     -1.92984      4.76175      0.72591         0.014188     -0.012792      0.014326
      4.61318      7.12469      0.75272         0.013972     -0.009305      0.018653
 -----------------------------------------------------------------------------------
    total drift:                               -0.000649     -0.000468      0.000242
```

## Frequencies at the wave vectors that the supercell holds, in THz

(−0.333, −0.333, −0.333): 1.20 1.21 1.25 1.37 1.56 1.61 1.78 1.80 1.84 1.98 2.02 2.16 2.22 2.33 2.38 2.48 2.62 2.84 2.91 2.95 3.03 3.20 3.26 3.37 3.43 3.51 3.66 3.73 3.90 4.29 4.38 4.39 4.59 4.61 4.81 4.95 5.05 5.32 5.33 5.40 5.68 5.75 5.86 6.03 6.09 6.25 6.47 6.48 6.65 6.94 7.10 7.43 7.62 7.96 8.39 8.41 9.20 9.34 9.62 9.89 10.37 10.38 10.77 10.83 11.35 11.37 12.07 12.20 12.68 12.92 13.73 14.57

Further known sources of error: the electrons' incomplete convergence; the phonons' missing dipole–dipole term.
